# Inelastic neutron scattering: Ge2Bi3Sb3F32, polymorph S6

The nominal charges in Ge2Bi3Sb3F32 are Ge +4, Bi +3, Sb +5 and F -1.

Inelastic neutron scattering of polymorph S6: peaks of a powder's coherent one-phonon spectrum at 20 K, from the learned potential's phonons, averaged over Q from 2 to 10 1/Å
A peak is a bin, 1.27 meV wide, that stands over three combined standard errors above the dip between it and any higher one. The search starts after the first bin that lies wholly above 0.1 THz, and at most the ten highest are listed. The spectrum is highest at 1.9 meV, with S = 0.3075 ±0.0085, but that bin doesn't pass this test, so the table omits it.
| Energy (meV) | THz | S (fm² per meV and atom) | Standard error of S over ten batches of directions |
| --- | --- | --- | --- |
| 13.4 | 3.24 | 0.1535 | ±0.0021 |
| 21.0 | 5.09 | 0.1022 | ±0.0008 |
| 24.9 | 6.01 | 0.0775 | ±0.0012 |
| 32.5 | 7.86 | 0.0599 | ±0.0010 |
| 35.1 | 8.48 | 0.0596 | ±0.0008 |
| 37.6 | 9.09 | 0.0619 | ±0.0006 |
| 40.2 | 9.71 | 0.0430 | ±0.0003 |
| 42.7 | 10.33 | 0.0385 | ±0.0006 |
| 45.3 | 10.94 | 0.0278 | ±0.0004 |
| 59.3 | 14.34 | 0.0212 | ±0.0004 |

Limits and warnings
The bars cover the sampling alone. Incoherent scattering, absorption, scattering by several phonons and the modes' widths are left out, as is which Q and E an instrument can reach.
For these phonons DFT's structure of S6 was relaxed afresh in the learned potential, which changed it by 1.8% in volume and up to 0.35 Å in an atom's place. The phonons are those of the result, which can differ from the search's structure too.
With the force constants interpolated between the supercell's own wave vectors, S6 has imaginary modes down to 0.25i THz, which are left out of any sum that meets them. At q = (−1/13, 2/13, −1/13) in the conventional cell's reciprocal axes, interpolation gives 0.25i THz, and a supercell that holds that wave vector gives 0.22 THz. So that mode is an artefact of the interpolation.
In S6 45% of the rms force at 300 K isn't harmonic, so its values at that temperature and above are rough.
No separate long-range electric term is added to the phonons, so the splitting of longitudinal from transverse optical modes is missing at Γ and rough near it.

Wall time and hardware
The phonons, the pair distributions and the neutron spectra together, in the learned potential, for S6 (40 atoms in the cell): 66 s on one H100 and 20 CPU cores, both shared with up to five other calculations.
